# More states and competing phases in DFT: Ta4Se3O19

DFT here is VASP in r²SCAN+rVV10.

S7, as DFT relaxed it:
P1; a 7.469, b 8.132, c 12.205, α 99.7, β 90.8, γ 102.5
Ta 0.109 0.138 0.432
Ta 0.598 0.080 0.483
Ta 0.144 0.440 0.224
Ta 0.969 0.819 0.181
Ta 0.628 0.151 0.931
Ta 0.110 0.097 0.977
Ta 0.647 0.435 0.722
Ta 0.453 0.812 0.701
Se 0.262 0.552 0.480
Se 0.063 0.670 0.858
Se 0.204 0.161 0.713
Se 0.620 0.564 0.008
Se 0.588 0.655 0.337
Se 0.707 0.170 0.217
O 0.090 0.203 0.826
O 0.345 0.104 0.476
O 0.806 0.009 0.204
O 0.744 0.685 0.240
O 0.846 0.091 0.441
O 0.904 0.556 0.749
O 0.031 0.871 0.863
O 0.243 0.715 0.580
O 0.081 0.632 0.166
O 0.583 0.947 0.597
O 0.862 0.354 0.226
O 0.895 0.781 0.606
O 0.128 0.381 0.523
O 0.055 0.111 0.606
O 0.124 0.586 0.377
O 0.887 0.762 0.506
O 0.075 0.929 0.322
O 0.667 0.300 0.580
O 0.160 0.264 0.313
O 0.585 0.186 0.328
O 0.857 0.112 0.980
O 0.298 0.001 0.722
O 0.261 0.682 0.792
O 0.368 0.137 0.944
O 0.410 0.538 0.242
O 0.523 0.843 0.369
O 0.808 0.729 0.035
O 0.561 0.624 0.666
O 0.113 0.960 0.089
O 0.360 0.335 0.704
O 0.417 0.828 0.135
O 0.728 0.400 0.006
O 0.565 0.148 0.109
O 0.588 0.565 0.870
O 0.400 0.803 0.035
O 0.583 0.930 0.835
O 0.165 0.310 0.083
O 0.660 0.255 0.801
Ta has 6 O at 1.87–2.22 Å; Se has 3 or 4 O at 1.62–1.76 Å; O–O contacts of 1.21 Å.

The relaxation of S7 on the coarser k-mesh, printed by the script:
step   energy/eV  volume/Å³  force/(eV/Å)  pressure/GPa  cycles
   1  -810.43009    710.741        0.8102         2.042      23
   2  -810.36562    725.048        0.7772         0.592       5
   3  -810.52177    711.932        0.1894        -0.221      13
   4  -810.52465    712.198        0.1273        -0.258      12
   5   -810.5316    712.905        0.0603        -0.003      16
   6    -810.533    712.386        0.0759         0.076      12
   7  -810.53579    712.404        0.0338        -0.058      12

VASP's OSZICAR for S7, on the final 3×3×2 k-mesh:
       N       E                     dE             d eps       ncg     rms          rms(c)
DAV:   1     0.472963745069E+04    0.47296E+04   -0.21357E+05 10200   0.166E+03
DAV:   2    -0.372365925208E+03   -0.51020E+04   -0.47200E+04 15780   0.849E+02
DAV:   3    -0.989721576090E+03   -0.61736E+03   -0.60601E+03 15255   0.271E+02
DAV:   4    -0.102024900473E+04   -0.30527E+02   -0.30314E+02 16020   0.620E+01
DAV:   5    -0.102105908858E+04   -0.81008E+00   -0.80810E+00 15915   0.102E+01
DAV:   6    -0.102108922540E+04   -0.30137E-01   -0.30099E-01 15900   0.216E+00    0.859E+01
DAV:   7    -0.829979432206E+03    0.19111E+03   -0.40500E+01 14475   0.208E+01    0.716E+01
DAV:   8    -0.811241398514E+03    0.18738E+02   -0.15292E+02 15330   0.421E+01    0.579E+01
DAV:   9    -0.842129559956E+03   -0.30888E+02   -0.16596E+02 15180   0.533E+01    0.365E+01
DAV:  10    -0.809607653169E+03    0.32522E+02   -0.70267E+01 15540   0.353E+01    0.104E+01
DAV:  11    -0.810514446366E+03   -0.90679E+00   -0.85775E+00 14730   0.875E+00    0.746E+00
DAV:  12    -0.810765790297E+03   -0.25134E+00   -0.17592E+00 16350   0.518E+00    0.702E+00
DAV:  13    -0.810707851578E+03    0.57939E-01   -0.15322E-01 14820   0.157E+00    0.729E+00
DAV:  14    -0.810590084022E+03    0.11777E+00   -0.13620E-01 14985   0.164E+00    0.455E+00
DAV:  15    -0.810574476839E+03    0.15607E-01   -0.26742E-02 15900   0.695E-01    0.178E+00
DAV:  16    -0.810550982278E+03    0.23495E-01   -0.42151E-02 15825   0.837E-01    0.235E+00
DAV:  17    -0.810549263274E+03    0.17190E-02   -0.55380E-03 15315   0.285E-01    0.153E+00
DAV:  18    -0.810548515300E+03    0.74797E-03   -0.10168E-03 16065   0.140E-01    0.862E-01
DAV:  19    -0.810547946547E+03    0.56875E-03   -0.71751E-04 15480   0.119E-01    0.578E-01
DAV:  20    -0.810547803620E+03    0.14293E-03   -0.25348E-04 15000   0.695E-02    0.371E-01
DAV:  21    -0.810547700067E+03    0.10355E-03   -0.17945E-04 14160   0.610E-02    0.265E-01
DAV:  22    -0.810547689903E+03    0.10163E-04   -0.47035E-05  8625   0.351E-02
   1 F= -.81054769E+03 E0= -.81054769E+03  d E =-.158808E-26  mag=     4.0000

S8, as DFT relaxed it:
P1; a 6.572, b 7.465, c 8.161, α 93.7, β 100.5, γ 113.7
Ta 0.445 0.196 0.809
Ta 0.910 0.006 0.895
Ta 0.494 0.608 0.562
Ta 0.714 0.606 0.166
Se 0.116 0.806 0.502
Se 0.950 0.266 0.293
Se 0.203 0.532 0.896
O 0.385 0.604 0.084
O 0.197 0.002 0.893
O 0.979 0.561 0.910
O 0.928 0.485 0.260
O 0.669 0.104 0.828
O 0.197 0.368 0.438
O 0.024 0.210 0.113
O 0.999 0.842 0.309
O 0.611 0.585 0.370
O 0.780 0.802 0.015
O 0.142 0.296 0.818
O 0.443 0.002 0.200
O 0.254 0.050 0.582
O 0.329 0.660 0.755
O 0.350 0.777 0.463
O 0.434 0.135 0.288
O 0.568 0.360 0.024
O 0.766 0.832 0.679
O 0.541 0.420 0.690
Ta has 5 or 6 O at 1.85–2.30 Å; Se has 3 or 4 O at 1.60–1.73 Å; O–O contacts of 1.21 Å.

The relaxation of S8 on the coarser k-mesh, printed by the script:
step   energy/eV  volume/Å³  force/(eV/Å)  pressure/GPa  cycles
   1   -405.2087    354.807        0.7407         1.983      22
   2   -405.1866    361.948        0.7331         0.535      15
   3  -405.24842    356.291        0.1071         -0.02      14
   4  -405.24763    356.737        0.1904        -0.483      12
   5  -405.25625    356.581        0.0478        -0.037      13
   6  -405.25444    356.209        0.0514         0.042      11
   7  -405.25697    356.324         0.016        -0.002      13

VASP's OSZICAR for S8, on the final 4×4×3 k-mesh:
       N       E                     dE             d eps       ncg     rms          rms(c)
DAV:   1     0.238023277134E+04    0.23802E+04   -0.10726E+05 12792   0.171E+03
DAV:   2    -0.185376318266E+03   -0.25656E+04   -0.23851E+04 20240   0.877E+02
DAV:   3    -0.494039756932E+03   -0.30866E+03   -0.30357E+03 18800   0.277E+02
DAV:   4    -0.509740319653E+03   -0.15701E+02   -0.15598E+02 20144   0.655E+01
DAV:   5    -0.510153780992E+03   -0.41346E+00   -0.41209E+00 19952   0.107E+01
DAV:   6    -0.510170766005E+03   -0.16985E-01   -0.16955E-01 19968   0.231E+00    0.610E+01
DAV:   7    -0.414816927089E+03    0.95354E+02   -0.21412E+01 18168   0.214E+01    0.512E+01
DAV:   8    -0.405513707961E+03    0.93032E+01   -0.80843E+01 19024   0.434E+01    0.413E+01
DAV:   9    -0.420430608904E+03   -0.14917E+02   -0.85922E+01 19237   0.542E+01    0.254E+01
DAV:  10    -0.404729982276E+03    0.15701E+02   -0.37888E+01 19256   0.362E+01    0.822E+00
DAV:  11    -0.405237260296E+03   -0.50728E+00   -0.41633E+00 18512   0.905E+00    0.520E+00
DAV:  12    -0.405337672735E+03   -0.10041E+00   -0.78534E-01 20816   0.485E+00    0.502E+00
DAV:  13    -0.405322030335E+03    0.15642E-01   -0.59612E-02 18264   0.144E+00    0.516E+00
DAV:  14    -0.405291401222E+03    0.30629E-01   -0.30274E-02 18528   0.122E+00    0.350E+00
DAV:  15    -0.405273672652E+03    0.17729E-01   -0.17923E-02 18936   0.788E-01    0.163E+00
DAV:  16    -0.405261378091E+03    0.12295E-01   -0.23131E-02 19760   0.898E-01    0.172E+00
DAV:  17    -0.405261227878E+03    0.15021E-03   -0.16904E-03 19408   0.206E-01    0.117E+00
DAV:  18    -0.405260153060E+03    0.10748E-02   -0.14000E-03 20208   0.251E-01    0.420E-01
DAV:  19    -0.405259739355E+03    0.41371E-03   -0.83472E-04 19136   0.175E-01    0.285E-01
DAV:  20    -0.405259681699E+03    0.57656E-04   -0.74450E-05 18024   0.486E-02    0.223E-01
DAV:  21    -0.405259644930E+03    0.36769E-04   -0.69734E-05 16984   0.559E-02    0.156E-01
DAV:  22    -0.405259638146E+03    0.67833E-05   -0.17959E-05  9968   0.317E-02
   1 F= -.40525964E+03 E0= -.40525964E+03  d E =-.203654E-11  mag=     2.0000

S9, as DFT relaxed it:
P1; a 6.924, b 7.238, c 8.285, α 93.8, β 103.7, γ 117.3
Ta 0.377 0.171 0.836
Ta 0.848 0.993 0.898
Ta 0.622 0.526 0.545
Ta 0.833 0.593 0.172
Se 0.381 0.961 0.463
Se 0.064 0.262 0.323
Se 0.107 0.632 0.856
O 0.329 0.620 0.848
O 0.096 0.174 0.817
O 0.980 0.512 0.994
O 0.914 0.390 0.290
O 0.629 0.075 0.866
O 0.325 0.490 0.414
O 0.073 0.199 0.126
O 0.153 0.840 0.285
O 0.743 0.636 0.362
O 0.787 0.775 0.033
O 0.915 0.522 0.662
O 0.472 0.772 0.187
O 0.242 0.962 0.606
O 0.163 0.884 0.910
O 0.492 0.215 0.426
O 0.579 0.960 0.188
O 0.547 0.346 0.054
O 0.718 0.788 0.684
O 0.502 0.382 0.720
Ta has 5 or 6 O at 1.84–2.17 Å, not counting any longer bonds; Se has 3 or 4 O at 1.59–1.73 Å; O–O contacts of 1.21 Å.

The relaxation of S9 on the coarser k-mesh, printed by the script:
step   energy/eV  volume/Å³  force/(eV/Å)  pressure/GPa  cycles
   1  -405.18748    350.463         0.772         1.952      22
   2  -405.15344    343.484        0.7358         2.957      12
   3  -405.23313     351.37        0.0979        -0.178      18
   4  -405.21242    350.909        0.3347        -0.668      12
   5   -405.2412    350.785        0.0699         0.098      12
   6  -405.24077    350.795        0.0474         0.037      12
   7  -405.24302    350.725        0.0361         0.016      12

VASP's OSZICAR for S9, on the final 4×4×3 k-mesh:
       N       E                     dE             d eps       ncg     rms          rms(c)
DAV:   1     0.239421344882E+04    0.23942E+04   -0.10761E+05 12792   0.172E+03
DAV:   2    -0.183962827433E+03   -0.25782E+04   -0.23957E+04 20162   0.883E+02
DAV:   3    -0.494783378184E+03   -0.31082E+03   -0.30558E+03 18904   0.279E+02
DAV:   4    -0.509854606423E+03   -0.15071E+02   -0.14966E+02 19848   0.646E+01
DAV:   5    -0.510318417750E+03   -0.46381E+00   -0.46235E+00 20016   0.113E+01
DAV:   6    -0.510335885321E+03   -0.17468E-01   -0.17440E-01 19736   0.236E+00    0.610E+01
DAV:   7    -0.414863581827E+03    0.95472E+02   -0.21591E+01 17920   0.219E+01    0.511E+01
DAV:   8    -0.405635116304E+03    0.92285E+01   -0.81948E+01 18904   0.439E+01    0.415E+01
DAV:   9    -0.417654147756E+03   -0.12019E+02   -0.75257E+01 19136   0.505E+01    0.231E+01
DAV:  10    -0.404769305647E+03    0.12885E+02   -0.30853E+01 19024   0.324E+01    0.826E+00
DAV:  11    -0.405228846252E+03   -0.45954E+00   -0.35454E+00 18520   0.836E+00    0.490E+00
DAV:  12    -0.405287545011E+03   -0.58699E-01   -0.57572E-01 21680   0.424E+00    0.502E+00
DAV:  13    -0.405292887838E+03   -0.53428E-02   -0.43457E-02 18584   0.114E+00    0.492E+00
DAV:  14    -0.405280962293E+03    0.11926E-01   -0.18901E-02 20600   0.115E+00    0.288E+00
DAV:  15    -0.405254487365E+03    0.26475E-01   -0.37914E-02 18936   0.116E+00    0.997E-01
DAV:  16    -0.405247246869E+03    0.72405E-02   -0.16200E-02 19760   0.764E-01    0.142E+00
DAV:  17    -0.405247043645E+03    0.20322E-03   -0.11580E-03 19664   0.166E-01    0.106E+00
DAV:  18    -0.405246496801E+03    0.54684E-03   -0.40068E-04 19552   0.115E-01    0.635E-01
DAV:  19    -0.405245818160E+03    0.67864E-03   -0.13351E-03 18824   0.234E-01    0.221E-01
DAV:  20    -0.405245755539E+03    0.62621E-04   -0.16293E-04 19224   0.720E-02    0.112E-01
DAV:  21    -0.405245725161E+03    0.30379E-04   -0.64944E-05 17328   0.480E-02    0.507E-02
DAV:  22    -0.405245725492E+03   -0.33157E-06   -0.66175E-06  8112   0.182E-02
   1 F= -.40524573E+03 E0= -.40524573E+03  d E =-.813022E-50  mag=     2.0000

S14, as DFT relaxed it:
P21; a 6.151, b 10.213, c 10.971, α 90.0, β 91.6, γ 90.0
Ta 2a 0.879 0.180 0.552
Ta 2a 0.620 0.850 0.567
Ta 2a 0.150 0.345 0.112
Ta 2a 0.350 0.656 0.974
Se 2a 0.748 0.517 0.260
Se 2a 0.132 0.856 0.176
Se 2a 0.625 0.056 0.325
O 2a 0.389 0.147 0.771
O 2a 0.104 0.980 0.862
O 2a 0.094 0.032 0.615
O 2a 0.396 0.882 0.714
O 2a 0.802 0.840 0.724
O 2a 0.909 0.230 0.729
O 2a 0.672 0.032 0.572
O 2a 0.372 0.543 0.824
O 2a 0.313 0.507 0.069
O 2a 0.087 0.717 0.909
O 2a 0.376 0.227 0.067
O 2a 0.338 0.800 0.488
O 2a 0.869 0.771 0.499
O 2a 0.613 0.904 0.368
O 2a 0.343 0.804 0.095
O 2a 0.136 0.620 0.628
O 2a 0.817 0.489 0.755
O 2a 0.424 0.150 0.367
O 2a 0.917 0.862 0.084
Ta has 5 to 7 O at 1.82–2.24 Å; Se has 4 O at 1.59–1.68 Å.

The relaxation of S14 on the coarser k-mesh, printed by the script:
step   energy/eV  volume/Å³  force/(eV/Å)  pressure/GPa  cycles
   1  -809.37253    687.112        0.6434         2.423       9
   2  -809.29098    673.451        0.6494         3.432      12
   3  -809.48202    691.423        0.0882        -0.358      13
   4   -809.4738    690.052        0.1376        -0.606      12
   5  -809.49759    687.756        0.0632         0.211      12
   6  -809.49225    688.638        0.0589         0.035      12
   7  -809.50349    688.885        0.0194        -0.046      12

VASP's OSZICAR for S14, on the final 4×3×2 k-mesh:
       N       E                     dE             d eps       ncg     rms          rms(c)
DAV:   1    -0.810167459822E+03   -0.81017E+03   -0.12591E+01  7938   0.163E+01    0.110E+02
DAV:   2    -0.809486233659E+03    0.68123E+00   -0.22321E+00  8937   0.928E+00    0.640E+01
DAV:   3    -0.809523385110E+03   -0.37151E-01   -0.30830E-01  8766   0.387E+00    0.844E+00
DAV:   4    -0.809498608600E+03    0.24777E-01   -0.53657E-02  8757   0.164E+00    0.147E+00
DAV:   5    -0.809499968985E+03   -0.13604E-02   -0.19765E-02  9090   0.466E-01    0.666E-01
DAV:   6    -0.809499724612E+03    0.24437E-03   -0.22422E-03  8721   0.289E-01    0.237E-01
DAV:   7    -0.809499690809E+03    0.33802E-04   -0.37808E-04  8424   0.943E-02    0.145E-01
DAV:   8    -0.809499677139E+03    0.13670E-04   -0.21361E-05  4689   0.305E-02
   1 F= -.80949968E+03 E0= -.80949968E+03  d E =-.285439E-14

S15, as DFT relaxed it:
P21; a 6.091, b 10.460, c 10.610, α 90.0, β 93.2, γ 90.0
Ta 2a 0.877 0.178 0.053
Ta 2a 0.630 0.851 0.066
Ta 2a 0.137 0.337 0.603
Ta 2a 0.374 0.652 0.503
Se 2a 0.730 0.513 0.744
Se 2a 0.145 0.858 0.686
Se 2a 0.617 0.063 0.815
O 2a 0.408 0.140 0.306
O 2a 0.127 0.971 0.378
O 2a 0.121 0.043 0.125
O 2a 0.414 0.886 0.220
O 2a 0.827 0.837 0.223
O 2a 0.901 0.220 0.239
O 2a 0.685 0.030 0.075
O 2a 0.385 0.547 0.339
O 2a 0.303 0.496 0.575
O 2a 0.106 0.713 0.431
O 2a 0.362 0.223 0.560
O 2a 0.343 0.796 0.983
O 2a 0.868 0.771 0.990
O 2a 0.612 0.915 0.863
O 2a 0.363 0.820 0.603
O 2a 0.141 0.627 0.134
O 2a 0.817 0.478 0.224
O 2a 0.421 0.158 0.858
O 2a 0.928 0.878 0.591
Ta has 5 to 7 O at 1.84–2.25 Å; Se has 4 O at 1.59–1.68 Å.

The relaxation of S15 on the coarser k-mesh, printed by the script:
step   energy/eV  volume/Å³  force/(eV/Å)  pressure/GPa  cycles
   1  -809.36005    674.093        0.6324         2.543       9
   2  -809.29895    660.697        0.6322         3.553      12
   3  -809.48188    677.604        0.0707        -0.379      12
   4  -809.46265     675.34        0.1368        -0.414      12
   5  -809.49474    674.982        0.0355         0.137      13
   6  -809.49277    674.954        0.0364         0.034      13

VASP's OSZICAR for S15, on the final 4×3×2 k-mesh:
       N       E                     dE             d eps       ncg     rms          rms(c)
DAV:   1    -0.810306816741E+03   -0.81031E+03   -0.13113E+01  8091   0.166E+01    0.111E+02
DAV:   2    -0.809485735366E+03    0.82108E+00   -0.27511E+00  8910   0.102E+01    0.636E+01
DAV:   3    -0.809526721075E+03   -0.40986E-01   -0.35824E-01  8757   0.399E+00    0.101E+01
DAV:   4    -0.809501281526E+03    0.25440E-01   -0.57810E-02  8874   0.160E+00    0.158E+00
DAV:   5    -0.809502680005E+03   -0.13985E-02   -0.18843E-02  9144   0.451E-01    0.581E-01
DAV:   6    -0.809502420738E+03    0.25927E-03   -0.17816E-03  8694   0.255E-01    0.308E-01
DAV:   7    -0.809502405309E+03    0.15429E-04   -0.31663E-04  8586   0.793E-02    0.672E-02
DAV:   8    -0.809502396974E+03    0.83345E-05   -0.14316E-05  4293   0.252E-02
   1 F= -.80950240E+03 E0= -.80950240E+03  d E =-.149771E-28

S29, as DFT relaxed it:
P21; a 9.765, b 7.459, c 10.189, α 90.0, β 90.9, γ 90.0
Ta 2a 0.228 0.211 0.218
Ta 2a 0.242 0.434 0.723
Ta 2a 0.247 0.942 0.717
Ta 2a 0.010 0.942 0.002
Se 2a 0.419 0.375 0.412
Se 2a 0.554 0.185 0.065
Se 2a 0.005 0.593 0.521
O 2a 0.747 0.300 0.655
O 2a 0.359 0.822 0.287
O 2a 0.151 0.015 0.131
O 2a 0.091 0.190 0.359
O 2a 0.616 0.689 0.908
O 2a 0.605 0.372 0.148
O 2a 0.926 0.909 0.399
O 2a 0.695 0.692 0.297
O 2a 0.787 0.191 0.307
O 2a 0.405 0.510 0.833
O 2a 0.120 0.980 0.563
O 2a 0.585 0.390 0.418
O 2a 0.633 0.664 0.615
O 2a 0.361 0.473 0.544
O 2a 0.863 0.887 0.868
O 2a 0.873 0.488 0.151
O 2a 0.868 0.902 0.136
O 2a 0.661 0.961 0.718
O 2a 0.056 0.696 0.006
Ta has 6 O at 1.80–2.25 Å; Se has 3 or 4 O at 1.63–1.73 Å; O–O contacts of 1.21 Å.

The relaxation of S29 on the coarser k-mesh, printed by the script:
step   energy/eV  volume/Å³  force/(eV/Å)  pressure/GPa  cycles
   1  -809.74166    745.008        0.7506         1.909      21
   2  -809.71244    730.206        0.7751         2.519      12
   3  -809.85625    745.294        0.1516        -0.209       5
   4   -809.8466    741.805        0.1297        -0.056      12
   5   -809.8646    742.193        0.0641         0.075      14
   6  -809.86369    740.438        0.0462         0.118      12
   7  -809.86729     742.05        0.0346        -0.091      12

VASP's OSZICAR for S29, on the final 3×3×3 k-mesh:
       N       E                     dE             d eps       ncg     rms          rms(c)
DAV:   1     0.478442357440E+04    0.47844E+04   -0.21206E+05  9800   0.171E+03
DAV:   2    -0.342975303844E+03   -0.51274E+04   -0.47506E+04 15580   0.874E+02
DAV:   3    -0.987403741127E+03   -0.64443E+03   -0.63415E+03 14610   0.283E+02
DAV:   4    -0.101922814293E+04   -0.31824E+02   -0.31572E+02 14970   0.663E+01
DAV:   5    -0.102023887568E+04   -0.10107E+01   -0.10067E+01 15900   0.121E+01
DAV:   6    -0.102027210914E+04   -0.33233E-01   -0.33154E-01 14740   0.217E+00    0.875E+01
DAV:   7    -0.829407807600E+03    0.19086E+03   -0.43844E+01 14000   0.217E+01    0.727E+01
DAV:   8    -0.811025408444E+03    0.18382E+02   -0.17391E+02 14390   0.453E+01    0.588E+01
DAV:   9    -0.829499997056E+03   -0.18475E+02   -0.13389E+02 15010   0.471E+01    0.293E+01
DAV:  10    -0.809034696055E+03    0.20465E+02   -0.49451E+01 14650   0.290E+01    0.118E+01
DAV:  11    -0.809832351279E+03   -0.79766E+00   -0.64577E+00 14090   0.787E+00    0.767E+00
DAV:  12    -0.809905886638E+03   -0.73535E-01   -0.64632E-01 16800   0.303E+00    0.691E+00
DAV:  13    -0.809971182651E+03   -0.65296E-01   -0.98813E-02 14980   0.113E+00    0.658E+00
DAV:  14    -0.809930180439E+03    0.41002E-01   -0.37045E-02 14470   0.101E+00    0.439E+00
DAV:  15    -0.809876032273E+03    0.54148E-01   -0.10226E-01 14410   0.123E+00    0.112E+00
DAV:  16    -0.809875450722E+03    0.58155E-03   -0.72996E-03 14680   0.333E-01    0.891E-01
DAV:  17    -0.809869944103E+03    0.55066E-02   -0.15120E-02 14800   0.512E-01    0.711E-01
DAV:  18    -0.809869875330E+03    0.68772E-04   -0.14680E-03 14780   0.137E-01    0.215E-01
DAV:  19    -0.809869907105E+03   -0.31775E-04   -0.77163E-04 14600   0.108E-01    0.103E-01
DAV:  20    -0.809869864211E+03    0.42895E-04   -0.94466E-05 12040   0.574E-02    0.502E-02
DAV:  21    -0.809869862610E+03    0.16008E-05   -0.20686E-05  6500   0.208E-02
   1 F= -.80986986E+03 E0= -.80986986E+03  d E =-.305352E-13  mag=     4.0000

S77, as DFT relaxed it:
P1; a 7.844, b 9.278, c 10.766, α 71.5, β 70.0, γ 72.0
Ta 0.820 0.334 0.285
Ta 0.677 0.753 0.276
Ta 0.538 0.183 0.156
Ta 0.153 0.553 0.136
Ta 0.326 0.831 0.793
Ta 0.200 0.250 0.763
Ta 0.034 0.675 0.682
Ta 0.667 0.051 0.630
Se 0.759 0.187 0.871
Se 0.165 0.211 0.460
Se 0.185 0.079 0.100
Se 0.212 0.720 0.357
Se 0.654 0.707 0.973
Se 0.684 0.577 0.610
O 0.983 0.453 0.128
O 0.400 0.069 0.099
O 0.024 0.355 0.376
O 0.337 0.364 0.144
O 0.374 0.152 0.358
O 0.142 0.223 0.965
O 0.933 0.689 0.230
O 0.638 0.968 0.252
O 0.558 0.300 0.933
O 0.257 0.576 0.281
O 0.071 0.066 0.543
O 0.226 0.687 0.966
O 0.046 0.143 0.235
O 0.691 0.279 0.194
O 0.394 0.800 0.288
O 0.794 0.082 0.020
O 0.214 0.288 0.562
O 0.544 0.636 0.748
O 0.668 0.523 0.315
O 0.496 0.949 0.632
O 0.899 0.578 0.600
O 0.528 0.852 0.880
O 0.855 0.862 0.642
O 0.862 0.642 0.872
O 0.668 0.410 0.610
O 0.456 0.190 0.728
O 0.154 0.463 0.756
O 0.017 0.842 0.371
O 0.776 0.067 0.780
O 0.554 0.565 0.054
O 0.731 0.183 0.459
O 0.628 0.718 0.477
O 0.191 0.776 0.708
O 0.911 0.296 0.786
O 0.236 0.629 0.514
O 0.704 0.788 0.069
O 0.171 0.915 0.091
O 0.178 0.026 0.811
Ta has 5 to 7 O at 1.84–2.27 Å; Se has 4 O at 1.59–1.68 Å.

The relaxation of S77 on the coarser k-mesh, printed by the script:
step   energy/eV  volume/Å³  force/(eV/Å)  pressure/GPa  cycles
   1  -808.86493    678.897        0.6233         2.457       9
   2  -808.79823    665.399        0.6029         3.481      12
   3  -808.99568    682.394        0.0701        -0.337      13
   4  -808.97892    679.383        0.1526        -0.129      12
   5  -809.00034     679.38        0.0426         0.156      12
   6  -809.00116    679.765        0.0479          0.06      13
   7  -809.00316    680.241        0.0205        -0.045      13

VASP's OSZICAR for S77, on the final 3×3×3 k-mesh:
       N       E                     dE             d eps       ncg     rms          rms(c)
DAV:   1    -0.809314171776E+03   -0.80931E+03   -0.11890E+01  9324   0.160E+01    0.112E+02
DAV:   2    -0.808999508058E+03    0.31466E+00   -0.12255E+00 10350   0.569E+00    0.654E+01
DAV:   3    -0.809020428577E+03   -0.20921E-01   -0.20477E-01 10395   0.314E+00    0.794E+00
DAV:   4    -0.809004999173E+03    0.15429E-01   -0.37633E-02 10404   0.139E+00    0.143E+00
DAV:   5    -0.809005499787E+03   -0.50061E-03   -0.14891E-02 10764   0.429E-01    0.665E-01
DAV:   6    -0.809005634951E+03   -0.13516E-03   -0.36645E-03 10656   0.385E-01    0.210E-01
DAV:   7    -0.809005306054E+03    0.32890E-03   -0.76395E-04 10332   0.181E-01    0.223E-01
DAV:   8    -0.809005297396E+03    0.86580E-05   -0.22493E-04  9369   0.507E-02    0.182E-02
DAV:   9    -0.809005293161E+03    0.42348E-05   -0.69846E-06  4914   0.139E-02
   1 F= -.80900529E+03 E0= -.80900529E+03  d E =-.187928E-17

Se2O5, as DFT relaxed it:
P21/c; a 4.483, b 6.991, c 13.577, α 90.0, β 92.2, γ 90.0
Se 4e 0.849 0.248 0.639
Se 4e 0.996 0.300 0.872
O 4e 0.206 0.258 0.641
O 4e 0.750 0.290 0.771
O 4e 0.789 0.145 0.462
O 4e 0.205 0.387 0.381
O 4e 0.231 0.015 0.342
Se has 3 or 4 O at 1.60–1.89 Å.

The relaxation of Se2O5 on the coarser k-mesh, printed by the script:
step   energy/eV  volume/Å³  force/(eV/Å)  pressure/GPa  cycles
   1  -244.20763     471.88        0.1864        -0.958       8
   2   -244.2723    462.498          0.19        -0.708      10
   3  -244.34369    453.642        0.1791        -0.508      10
   4  -244.39992     444.92        0.1744        -0.326      10
   5   -244.4429    436.466        0.1514        -0.163      10
   6  -244.46442    426.654        0.0866         0.034      10
   7  -244.46369    423.863        0.0429         0.025       9
   8  -244.46745    425.245        0.0193        -0.042      10

VASP's OSZICAR for Se2O5, on the final 5×4×2 k-mesh:
       N       E                     dE             d eps       ncg     rms          rms(c)
DAV:   1    -0.244569120936E+03   -0.24457E+03   -0.34178E+00  4806   0.176E+01    0.152E+00
DAV:   2    -0.244551178312E+03    0.17943E-01   -0.30703E-01  6120   0.293E+00    0.892E-01
DAV:   3    -0.244549980802E+03    0.11975E-02   -0.38928E-02  6424   0.111E+00    0.352E-01
DAV:   4    -0.244551079559E+03   -0.10988E-02   -0.62179E-03  6696   0.459E-01    0.899E-02
DAV:   5    -0.244551138788E+03   -0.59230E-04   -0.38145E-04  6904   0.161E-01    0.415E-02
DAV:   6    -0.244551160234E+03   -0.21446E-04   -0.99148E-05  6168   0.800E-02    0.153E-02
DAV:   7    -0.244551167317E+03   -0.70830E-05   -0.21045E-05  3024   0.269E-02
   1 F= -.24455117E+03 E0= -.24455117E+03  d E =-.232397E-24

TaSeO5, as DFT relaxed it:
P1; a 5.252, b 6.496, c 7.082, α 107.5, β 111.7, γ 97.8
Ta 0.018 0.025 0.994
Ta 0.434 0.550 0.509
Se 0.407 0.157 0.727
Se 0.618 0.862 0.245
O 0.233 0.250 0.287
O 0.786 0.778 0.726
O 0.532 0.621 0.273
O 0.852 0.839 0.141
O 0.319 0.853 0.040
O 0.731 0.084 0.465
O 0.715 0.179 0.947
O 0.178 0.690 0.520
O 0.207 0.189 0.873
O 0.486 0.426 0.746
Ta has 5 or 6 O at 1.74–2.11 Å, not counting any longer bonds; Se has 3 or 4 O at 1.61–1.73 Å.

The relaxation of TaSeO5 on the coarser k-mesh, printed by the script:
step   energy/eV  volume/Å³  force/(eV/Å)  pressure/GPa  cycles
   1    -212.933    216.862        0.2367         -0.44       8
   2  -212.95548    212.539        0.2221         0.229      11
   3  -212.97667    208.139        0.2136          0.08      13
   4    -212.977    206.687        0.1802         0.273      11
   5  -212.98216    206.645        0.0843         0.159      10
   6  -212.98295    206.874        0.1074        -0.082      12
   7  -212.98426    206.423        0.0552        -0.054      10
   8  -212.98445    205.149        0.1034          0.19      11
   9  -212.98579    205.525        0.0395         0.038      12
  10  -212.98592    205.601        0.0472        -0.047      12
  11  -212.98608    205.649        0.0158         -0.03      11

VASP's OSZICAR for TaSeO5, on the final 5×4×4 k-mesh:
       N       E                     dE             d eps       ncg     rms          rms(c)
DAV:   1    -0.213003188740E+03   -0.21300E+03   -0.30040E+00  7584   0.160E+01    0.568E+01
DAV:   2    -0.212984152099E+03    0.19037E-01   -0.14029E-01  8744   0.380E+00    0.353E+01
DAV:   3    -0.212988263657E+03   -0.41116E-02   -0.38811E-02  9320   0.185E+00    0.117E+00
DAV:   4    -0.212985740480E+03    0.25232E-02   -0.62951E-03  9096   0.103E+00    0.358E-01
DAV:   5    -0.212985793724E+03   -0.53244E-04   -0.18237E-03  8916   0.314E-01    0.189E-01
DAV:   6    -0.212985744927E+03    0.48797E-04   -0.17392E-04  8496   0.143E-01    0.872E-02
DAV:   7    -0.212985741817E+03    0.31102E-05   -0.43553E-05  8508   0.455E-02    0.343E-02
DAV:   8    -0.212985740650E+03    0.11673E-05   -0.48674E-06  4368   0.340E-02
   1 F= -.21298574E+03 E0= -.21298574E+03  d E =-.279680E-42

SeO2, as DFT relaxed it:
P42/mbc; a 8.278, b 8.278, c 5.065, α 90.0, β 90.0, γ 90.0
Se 8h 0.293 0.365 0.500
O 8h 0.328 0.559 0.500
O 8g 0.137 0.363 0.250
Se has 3 O at 1.64–1.81 Å.

The relaxation of SeO2 on the coarser k-mesh, printed by the script:
step   energy/eV  volume/Å³  force/(eV/Å)  pressure/GPa  cycles
   1   -223.5078    369.929         0.175        -1.127       9
   2  -223.56247    362.568        0.1992        -0.754      12
   3  -223.62285    347.287        0.0813         0.202      11
   4  -223.62374    347.027        0.0134         0.024      10

VASP's OSZICAR for SeO2, on the final 5×3×3 k-mesh:
       N       E                     dE             d eps       ncg     rms          rms(c)
DAV:   1    -0.223659881983E+03   -0.22366E+03   -0.29389E+00  2592   0.151E+01    0.148E+00
DAV:   2    -0.223638840662E+03    0.21041E-01   -0.26372E-01  2880   0.392E+00    0.798E-01
DAV:   3    -0.223638977102E+03   -0.13644E-03   -0.38000E-02  2712   0.102E+00    0.448E-01
DAV:   4    -0.223639726050E+03   -0.74895E-03   -0.10246E-02  2896   0.667E-01    0.141E-01
DAV:   5    -0.223639560886E+03    0.16516E-03   -0.96161E-04  2992   0.438E-01    0.461E-02
DAV:   6    -0.223639622071E+03   -0.61185E-04   -0.35070E-04  2744   0.103E-01    0.237E-02
DAV:   7    -0.223639632326E+03   -0.10255E-04   -0.19171E-05  1792   0.562E-02    0.816E-03
DAV:   8    -0.223639634572E+03   -0.22461E-05   -0.16170E-05  1200   0.404E-02
   1 F= -.22363963E+03 E0= -.22363963E+03  d E =-.484767E-21

Ta2SeO8, as DFT relaxed it:
I-4; a 10.206, b 10.206, c 5.887, α 90.0, β 90.0, γ 90.0
Ta 8g 0.856 0.698 0.836
Se 2a 0.000 0.000 0.000
Se 2c 0.000 0.500 0.250
O 8g 0.748 0.254 0.401
O 8g 0.863 0.495 0.398
O 8g 0.980 0.314 0.666
O 8g 0.400 0.582 0.665
Ta has 6 O at 1.87–2.20 Å; Se has 4 O at 1.64–1.65 Å.

The relaxation of Ta2SeO8 on the coarser k-mesh, printed by the script:
step   energy/eV  volume/Å³  force/(eV/Å)  pressure/GPa  cycles
   1  -372.04278    305.467        0.6134         2.161      10
   2  -372.00727    311.617         0.602         0.693      16
   3  -372.08649    306.358        0.0406        -0.164      12
   4  -372.08462    306.372        0.0631        -0.115      12
   5  -372.08816    306.572        0.0096          0.01      13

VASP's OSZICAR for Ta2SeO8, on the final 5×3×3 k-mesh:
       N       E                     dE             d eps       ncg     rms          rms(c)
DAV:   1    -0.372221976255E+03   -0.37222E+03   -0.53080E+00  6088   0.151E+01    0.808E+01
DAV:   2    -0.372088586513E+03    0.13339E+00   -0.44939E-01  7056   0.469E+00    0.486E+01
DAV:   3    -0.372098555251E+03   -0.99687E-02   -0.10438E-01  7312   0.312E+00    0.413E+00
DAV:   4    -0.372091971290E+03    0.65840E-02   -0.19452E-02  7080   0.144E+00    0.764E-01
DAV:   5    -0.372092292062E+03   -0.32077E-03   -0.94937E-03  7048   0.527E-01    0.265E-01
DAV:   6    -0.372092218947E+03    0.73115E-04   -0.27474E-03  7040   0.465E-01    0.129E-01
DAV:   7    -0.372092065703E+03    0.15324E-03   -0.46811E-04  6864   0.214E-01    0.105E-01
DAV:   8    -0.372092068534E+03   -0.28307E-05   -0.10874E-04  6240   0.487E-02    0.146E-02
DAV:   9    -0.372092065917E+03    0.26173E-05   -0.23314E-06  3436   0.166E-02
   1 F= -.37209207E+03 E0= -.37209207E+03  d E =-.193766E-31

Ta2Se2O11, as DFT relaxed it:
P1; a 5.459, b 8.919, c 9.364, α 67.9, β 90.0, γ 90.0
Ta 0.469 0.151 0.091
Ta 0.969 0.923 0.367
Ta 0.969 0.616 0.177
Ta 0.470 0.844 0.900
Se 0.968 0.403 0.932
Se 0.469 0.686 0.609
Se 0.467 0.364 0.335
Se 0.968 0.080 0.659
O 0.469 0.688 0.786
O 0.204 0.965 0.749
O 0.469 0.509 0.609
O 0.222 0.475 0.333
O 0.969 0.761 0.280
O 0.219 0.048 0.235
O 0.229 0.798 0.522
O 0.709 0.798 0.522
O 0.226 0.715 0.036
O 0.967 0.423 0.103
O 0.209 0.286 0.938
O 0.970 0.258 0.659
O 0.971 0.568 0.786
O 0.723 0.970 0.743
O 0.721 0.049 0.234
O 0.467 0.344 0.165
O 0.707 0.482 0.329
O 0.472 0.198 0.481
O 0.971 0.078 0.482
O 0.724 0.290 0.936
O 0.469 0.006 0.988
O 0.723 0.721 0.030
Ta has 6 O at 1.88–2.08 Å; Se has 4 O at 1.58–1.67 Å.

The relaxation of Ta2Se2O11 on the coarser k-mesh, printed by the script:
step   energy/eV  volume/Å³  force/(eV/Å)  pressure/GPa  cycles
   1  -439.32127    420.798        0.5332         2.593      10
   2  -439.29737    429.253        0.4847         1.623      12
   3  -439.38644    421.025        0.0576        -0.054      12
   4  -439.38969    423.184        0.0559         -0.21      12
   5  -439.39251    422.415        0.0257         0.115      12
   6  -439.39261    422.481        0.0204         0.087      12

VASP's OSZICAR for Ta2Se2O11, on the final 4×3×3 k-mesh:
       N       E                     dE             d eps       ncg     rms          rms(c)
DAV:   1    -0.439539691714E+03   -0.43954E+03   -0.61743E+00  7520   0.157E+01    0.803E+01
DAV:   2    -0.439398736353E+03    0.14096E+00   -0.48830E-01  8280   0.429E+00    0.490E+01
DAV:   3    -0.439408675475E+03   -0.99391E-02   -0.11390E-01  8584   0.283E+00    0.245E+00
DAV:   4    -0.439402224557E+03    0.64509E-02   -0.19523E-02  8368   0.141E+00    0.654E-01
DAV:   5    -0.439402559111E+03   -0.33455E-03   -0.97187E-03  8212   0.455E-01    0.238E-01
DAV:   6    -0.439402473191E+03    0.85921E-04   -0.29161E-03  8712   0.466E-01    0.127E-01
DAV:   7    -0.439402319572E+03    0.15362E-03   -0.50087E-04  8356   0.213E-01    0.728E-02
DAV:   8    -0.439402321530E+03   -0.19584E-05   -0.11531E-04  7424   0.424E-02    0.111E-02
DAV:   9    -0.439402317708E+03    0.38225E-05   -0.28729E-06  3780   0.181E-02
   1 F= -.43940232E+03 E0= -.43940232E+03  d E =-.305667E-15

O, as DFT relaxed it:
C2/m; a 5.628, b 3.272, c 4.215, α 90.0, β 121.6, γ 90.0
O 4i 0.521 0.500 0.156
O–O contacts of 1.21 Å.

The relaxation of O on the coarser k-mesh, printed by the script:
step  energy/eV  volume/Å³  force/(eV/Å)  pressure/GPa  cycles
   1    -11.602     37.096        1.6861          -3.3      19
   2   -11.6032     36.359        1.6812        -3.323      12
   3   -11.6108     32.084        1.4125         -2.62      13
   4  -11.61164     31.813        1.3278         3.004      12
   5  -11.62405     36.474        0.3525        -0.935      14
   6  -11.62739     34.811        0.1658        -0.515      12
   7  -11.62689     31.366        0.0635          0.44      13
   8  -11.63092     33.064        0.2554        -0.515      13
   9  -11.63252     32.194          0.31        -0.506      11
  10  -11.63317      32.34        0.2846         0.635      12
  11  -11.63546     32.888        0.1296        -0.302      12
  12  -11.63578     32.996        0.1049        -0.259      11
  13  -11.63597     33.188        0.0408        -0.013      12
  14  -11.63599     33.132        0.0681        -0.212      12
  15  -11.63602     33.067        0.0033        -0.077      12

VASP's OSZICAR for O, on the final 13×12×9 k-mesh:
       N       E                     dE             d eps       ncg     rms          rms(c)
DAV:   1     0.924235187546E+02    0.92424E+02   -0.59968E+03 53452   0.733E+02
DAV:   2    -0.907791549631E+01   -0.10150E+03   -0.86574E+02 66642   0.289E+02
DAV:   3    -0.157691580353E+02   -0.66912E+01   -0.65895E+01 77135   0.691E+01
DAV:   4    -0.158821616989E+02   -0.11300E+00   -0.11291E+00 70098   0.115E+01
DAV:   5    -0.158847937027E+02   -0.26320E-02   -0.26316E-02 74327   0.192E+00
DAV:   6    -0.158848735420E+02   -0.79839E-04   -0.79832E-04 71868   0.349E-01    0.607E+00
DAV:   7    -0.115517171239E+02    0.43332E+01   -0.76151E-01 62070   0.124E+01    0.411E+00
DAV:   8    -0.116418191329E+02   -0.90102E-01   -0.29687E-01 72993   0.553E+00    0.193E+00
DAV:   9    -0.116138669820E+02    0.27952E-01   -0.87754E-02 82262   0.281E+00    0.983E-01
DAV:  10    -0.116348087841E+02   -0.20942E-01   -0.29323E-02 63256   0.196E+00    0.320E-01
DAV:  11    -0.116356508221E+02   -0.84204E-03   -0.21245E-03 70067   0.524E-01    0.127E-01
DAV:  12    -0.116357506184E+02   -0.99796E-04   -0.32597E-04 62289   0.226E-01    0.687E-02
DAV:  13    -0.116358714025E+02   -0.12078E-03   -0.10593E-04 60684   0.107E-01    0.123E-02
DAV:  14    -0.116358758479E+02   -0.44454E-05   -0.63748E-06 76452   0.201E-02    0.783E-03
DAV:  15    -0.116358775286E+02   -0.16807E-05   -0.58867E-06 61994   0.245E-02    0.395E-03
DAV:  16    -0.116358774535E+02    0.75158E-07   -0.82432E-07 63200   0.829E-03
   1 F= -.11635877E+02 E0= -.11635877E+02  d E =-.857000E-19  mag=     2.0000
